# A search for the first reaction for S354: Cs7K6Rb7Tl7N9

Its self-consistent runs, the preliminary ones and those for corrections included. Energies and band edges depend on the cutoff and k-points, and different programs and functionals share no zero
| Program | Functional | Cutoff (eV) | Cell | Å³/atom | k-points | Energy (eV) | Pressure (GPa) | Largest force (eV/Å) |
| --- | --- | --- | --- | --- | --- | --- | --- | --- |
| VASP | r2scan+rvv10 (spin) | 500 | Cs1N2 | 24.504 | 17 | −45.07152 |  | 0.1983 |
| VASP | r2scan+rvv10 (spin) | 600 | Cs1N2 | 24.120 | 30 | −45.09608 | −0.010 | 0.0131 |
| VASP | r2scan+rvv10 (spin) | 600 | Cs1N2 | 24.117 | 30 | −45.09607 | −0.009 | 0.0129 |
| VASP | r2scan+rvv10 | 600 | Cs1N2 | 24.120 | 250 | −45.09243 | −0.037 | 0.0123 |
| VASP | r2scan+rvv10 (spin) | 500 | Cs12Tl12 | 48.691 | 5 | −951.09213 |  | 0.2250 |
| VASP | r2scan+rvv10 | 600 | Cs12Tl12 | 46.493 | 5 | −951.25205 | 0.006 | 0.0216 |
| VASP | r2scan+rvv10 | 600 | Cs12Tl12 | 46.493 | 8 | −951.22345 | −0.009 | 0.0246 |
| VASP | r2scan+rvv10 (spin) | 500 | K12Tl12 | 39.830 | 5 | −733.11582 |  | 0.0984 |
| VASP | r2scan+rvv10 | 600 | K12Tl12 | 38.493 | 5 | −733.22272 | 0.036 | 0.0086 |
| VASP | r2scan+rvv10 | 600 | K12Tl12 | 38.493 | 10 | −733.19667 | 0.027 | 0.0251 |
| VASP | r2scan+rvv10 (spin) | 500 | Rb12Tl12 | 44.359 | 5 | −825.49081 |  | 0.1629 |
| VASP | r2scan+rvv10 | 600 | Rb12Tl12 | 42.585 | 5 | −825.61455 | 0.021 | 0.0068 |
| VASP | r2scan+rvv10 | 600 | Rb12Tl12 | 42.585 | 8 | −825.56567 | 0.011 | 0.0192 |
| VASP | r2scan+rvv10 (spin) | 500 | Cs2K2N8 | 22.506 | 5 | −143.77656 |  | 0.4040 |
| VASP | r2scan+rvv10 (spin) | 600 | Cs2K2N8 | 21.880 | 8 | −143.85185 | −0.027 | 0.0079 |
| VASP | r2scan+rvv10 | 500 | Cs2K2N8 | 21.880 | 18 | −143.64476 |  | 0.2357 |
| VASP | r2scan+rvv10 (spin) | 500 | Cs2K2N8 | 21.880 | 18 | −143.81057 |  | 0.1076 |
| VASP | r2scan+rvv10 (spin) | 600 | Cs2K2N8 | 21.880 | 27 | −143.84713 | 0.009 | 0.0414 |
| VASP | r2scan+rvv10 (spin) | 500 | Mg4O8 | 9.434 | 8 | −85.56784 |  | 0.1088 |
| VASP | r2scan+rvv10 | 600 | Mg4O8 | 9.289 | 6 | −85.58660 | 0.085 | 0.0065 |
| VASP | r2scan+rvv10 | 600 | Mg4O8 | 9.289 | 22 | −85.58614 | 0.089 | 0.0067 |
| VASP | r2scan+rvv10 (spin) | 500 | Mg1O1 | 9.263 | 16 | −15.89598 |  | 0.0000 |
| VASP | r2scan+rvv10 | 600 | Mg1O1 | 9.173 | 16 | −15.89379 | 0.041 | 0.0000 |
| VASP | r2scan+rvv10 | 600 | Mg1O1 | 9.173 | 47 | −15.89402 | 0.042 | 0.0000 |
| VASP | r2scan+rvv10 (spin) | 500 | Mg12O12 | 9.341 | 7 | −189.66485 |  | 0.0317 |
| VASP | r2scan+rvv10 | 600 | Mg12O12 | 9.227 | 6 | −189.64492 | 0.024 | 0.0032 |
| VASP | r2scan+rvv10 | 600 | Mg12O12 | 9.227 | 14 | −189.64770 | 0.016 | 0.0028 |
| VASP | r2scan+rvv10 (spin) | 500 | Mg8O8 | 9.372 | 8 | −126.07959 |  | 0.0653 |
| VASP | r2scan+rvv10 | 600 | Mg8O8 | 9.251 | 8 | −126.07333 | 0.035 | 0.0068 |
| VASP | r2scan+rvv10 | 600 | Mg8O8 | 9.251 | 21 | −126.07379 | 0.041 | 0.0067 |
| VASP | r2scan+rvv10 (spin) | 500 | Mg24N16 | 12.219 | 4 | −279.40393 |  | 0.0212 |
| VASP | r2scan+rvv10 | 600 | Mg24N16 | 12.144 | 3 | −279.39849 | −0.001 | 0.0019 |
| VASP | r2scan+rvv10 | 600 | Mg24N16 | 12.144 | 8 | −279.42340 | −0.041 | 0.0017 |
| VASP | r2scan+rvv10 (spin) | 500 | K1Rb1Mg30O31 | 9.949 | 8 | −500.60948 |  | 0.1689 |
| VASP | r2scan+rvv10 | 600 | K1Rb1Mg30O31 | 9.816 | 5 | −500.64682 | −0.024 | 0.0210 |
| VASP | r2scan+rvv10 | 600 | K1Rb1Mg30O31 | 9.816 | 12 | −500.65165 | 0.006 | 0.0201 |
| VASP | r2scan+rvv10 (spin) | 500 | K1Rb1N4 | 20.228 | 18 | −61.42690 |  | 0.1767 |
| VASP | r2scan+rvv10 | 600 | K1Rb1N4 | 18.591 | 21 | −61.47591 | −0.015 | 0.0168 |
| VASP | r2scan+rvv10 | 600 | K1Rb1N4 | 18.817 | 24 | −61.47746 | 0.015 | 0.0169 |
| VASP | r2scan+rvv10 | 600 | K1Rb1N4 | 18.817 | 101 | −61.47025 | −0.013 | 0.0310 |
